# More states and competing phases in DFT: Ti2Sn3S7O28

DFT here is VASP in r²SCAN+rVV10.

SnSO4, as DFT relaxed it:
Pnma; a 8.728, b 5.344, c 7.076, α 90.0, β 90.0, γ 90.0
Sn 4c 0.285 0.750 0.713
S 4c 0.923 0.750 0.323
O 4c 0.076 0.750 0.404
O 4c 0.799 0.750 0.468
O 8d 0.901 0.977 0.204
Sn has 3 O at 2.25–2.26 Å; S has 4 O at 1.45–1.49 Å.

The relaxation of SnSO4 on the coarser k-mesh, printed by the script:
step   energy/eV  volume/Å³  force/(eV/Å)  pressure/GPa  cycles
   1  -257.03872    345.032        0.1311         -1.44      12
   2  -257.07451    338.167        0.1389        -1.027      11
   3  -257.09238    327.236        0.0638         0.242      13
   4  -257.09478    329.631        0.0444         -0.09      14
   5  -257.09567     330.01        0.0093        -0.035      12

VASP's OSZICAR for SnSO4, on the final 5×4×3 k-mesh:
       N       E                     dE             d eps       ncg     rms          rms(c)
DAV:   1    -0.257010597025E+03   -0.25701E+03   -0.54880E+00  8400   0.342E+01    0.242E+00
DAV:   2    -0.257073577644E+03   -0.62981E-01   -0.64396E-01  8064   0.525E+00    0.193E+00
DAV:   3    -0.257092906763E+03   -0.19329E-01   -0.96836E-02  8280   0.404E+00    0.880E-01
DAV:   4    -0.257099650303E+03   -0.67435E-02   -0.25378E-02  8384   0.100E+00    0.180E-01
DAV:   5    -0.257099870121E+03   -0.21982E-03   -0.29706E-03  8496   0.510E-01    0.660E-02
DAV:   6    -0.257099870734E+03   -0.61275E-06   -0.44472E-04  7560   0.129E-01    0.231E-02
DAV:   7    -0.257099815743E+03    0.54991E-04   -0.10396E-04  5784   0.714E-02    0.850E-03
DAV:   8    -0.257099803759E+03    0.11985E-04   -0.11288E-05  4160   0.523E-02    0.270E-03
DAV:   9    -0.257099794540E+03    0.92181E-05   -0.84288E-06  3840   0.507E-02    0.194E-03
DAV:  10    -0.257099795925E+03   -0.13846E-05   -0.38459E-06  3736   0.398E-02
   1 F= -.25709980E+03 E0= -.25709980E+03  d E =-.109823E-13

TiS2O8, as DFT relaxed it:
R3; a 8.250, b 8.250, c 22.062, α 90.0, β 90.0, γ 120.0
Ti 3a 0.333 0.667 0.309
Ti 3a 0.333 0.667 0.023
Ti 3a 0.000 0.000 0.147
S 9b 0.276 0.992 0.250
S 9b 0.954 0.616 0.085
O 9b 0.464 0.312 0.027
O 9b 0.416 0.182 0.245
O 9b 0.141 0.921 0.198
O 9b 0.349 0.860 0.255
O 9b 0.923 0.777 0.098
O 9b 0.903 0.484 0.132
O 9b 0.158 0.706 0.070
O 9b 0.050 0.208 0.306
Ti has 6 O at 1.91–1.96 Å; S has 4 O at 1.41–1.50 Å.

The relaxation of TiS2O8 on the coarser k-mesh, printed by the script:
step   energy/eV  volume/Å³  force/(eV/Å)  pressure/GPa  cycles
   1  -292.43005    451.264        0.2938        -2.021      10
   2  -292.51306    442.297        0.2856        -1.493      11
   3  -292.54689    432.074         0.083         0.245      11
   4  -292.54869     432.46        0.1011        -0.076      11
   5  -292.55066    433.489        0.0145        -0.074      10

VASP's OSZICAR for TiS2O8, on the final 4×4×3 k-mesh:
       N       E                     dE             d eps       ncg     rms          rms(c)
DAV:   1    -0.294478444828E+03   -0.29448E+03   -0.67121E+00 11520   0.375E+01    0.754E+00
DAV:   2    -0.292665764802E+03    0.18127E+01   -0.28374E+00 11336   0.257E+01    0.319E+00
DAV:   3    -0.292559939710E+03    0.10583E+00   -0.36482E-01 11472   0.926E+00    0.169E+00
DAV:   4    -0.292556510525E+03    0.34292E-02   -0.10129E-01 11552   0.304E+00    0.721E-01
DAV:   5    -0.292554319719E+03    0.21908E-02   -0.20880E-02 11136   0.245E+00    0.441E-01
DAV:   6    -0.292552861571E+03    0.14581E-02   -0.30436E-03 11856   0.586E-01    0.200E-01
DAV:   7    -0.292552653244E+03    0.20833E-03   -0.83078E-04 11904   0.311E-01    0.483E-02
DAV:   8    -0.292552697566E+03   -0.44322E-04   -0.25443E-04 11352   0.130E-01    0.389E-02
DAV:   9    -0.292552689926E+03    0.76402E-05   -0.13253E-05  5736   0.738E-02
   1 F= -.29255269E+03 E0= -.29255269E+03  d E =-.130266E-36

Ti2S3O12, as DFT relaxed it:
R-3; a 8.394, b 8.394, c 22.228, α 90.0, β 90.0, γ 120.0
Ti 6c 0.000 0.000 0.144
Ti 6c 0.333 0.667 0.018
S 18f 0.713 0.003 0.250
O 18f 0.792 0.990 0.192
O 18f 0.856 0.075 0.297
O 18f 0.642 0.130 0.244
O 18f 0.563 0.817 0.266
Ti has 6 O at 2.01–2.03 Å; S has 4 O at 1.46–1.47 Å.

The relaxation of Ti2S3O12 on the coarser k-mesh, printed by the script:
step   energy/eV  volume/Å³  force/(eV/Å)  pressure/GPa  cycles
   1  -312.56279    453.003        0.2788         0.527      21
   2  -312.54059    462.123        0.3028        -0.227      12
   3   -312.6006    449.671        0.3199        -0.777      13
   4   -312.6204    454.419         0.234         0.295      14
   5  -312.63951    453.142        0.0721         0.231      13
   6  -312.64171    452.094        0.0332        -0.023      11

VASP's OSZICAR for Ti2S3O12, on the final 4×4×3 k-mesh:
       N       E                     dE             d eps       ncg     rms          rms(c)
DAV:   1     0.397190927637E+04    0.39719E+04   -0.11448E+05 14016   0.174E+03
DAV:   2     0.204170837388E+03   -0.37677E+04   -0.35400E+04 18216   0.882E+02
DAV:   3    -0.390508057438E+03   -0.59468E+03   -0.57886E+03 24488   0.395E+02
DAV:   4    -0.441963631088E+03   -0.51456E+02   -0.50582E+02 24624   0.171E+02
DAV:   5    -0.447002170105E+03   -0.50385E+01   -0.48776E+01 25664   0.511E+01
DAV:   6    -0.447766860812E+03   -0.76469E+00   -0.72339E+00 25288   0.171E+01    0.426E+01
DAV:   7    -0.322872666860E+03    0.12489E+03   -0.53443E+01 23296   0.385E+01    0.267E+01
DAV:   8    -0.310716724870E+03    0.12156E+02   -0.79127E+01 24216   0.467E+01    0.130E+01
DAV:   9    -0.311894502189E+03   -0.11778E+01   -0.62485E+00 23456   0.222E+01    0.956E+00
DAV:  10    -0.312288574438E+03   -0.39407E+00   -0.72249E-01 25776   0.630E+00    0.577E+00
DAV:  11    -0.312556894961E+03   -0.26832E+00   -0.65543E-01 23472   0.417E+00    0.163E+00
DAV:  12    -0.312630490154E+03   -0.73595E-01   -0.90986E-02 25264   0.217E+00    0.773E-01
DAV:  13    -0.312632569631E+03   -0.20795E-02   -0.15135E-02 25536   0.895E-01    0.502E-01
DAV:  14    -0.312636681964E+03   -0.41123E-02   -0.65793E-03 24296   0.551E-01    0.200E-01
DAV:  15    -0.312637095970E+03   -0.41401E-03   -0.89947E-04 24680   0.229E-01    0.922E-02
DAV:  16    -0.312637303947E+03   -0.20798E-03   -0.56432E-04 24024   0.149E-01    0.361E-02
DAV:  17    -0.312637370664E+03   -0.66717E-04   -0.90569E-05 17304   0.604E-02    0.187E-02
DAV:  18    -0.312637379244E+03   -0.85803E-05   -0.49226E-05 14496   0.461E-02
   1 F= -.31263738E+03 E0= -.31263656E+03  d E =-.163323E-02  mag=     4.0000

SnSO5, as DFT relaxed it:
C2/c; a 6.928, b 8.214, c 7.049, α 90.0, β 115.5, γ 90.0
Sn 4b 0.500 0.000 0.500
S 4e 0.500 0.663 0.750
O 8f 0.594 0.765 0.639
O 8f 0.168 0.059 0.904
O 4e 0.500 0.093 0.750
Sn has 6 O at 1.92–2.15 Å; S has 4 O at 1.47–1.48 Å.

The relaxation of SnSO5 on the coarser k-mesh, printed by the script:
step   energy/eV  volume/Å³  force/(eV/Å)  pressure/GPa  cycles
   1  -143.74904    183.979        0.1877        -1.196      10
   2  -143.75847    180.321        0.2105        -0.083      11
   3  -143.76398    180.656        0.0307         0.198      12
   4  -143.76409    180.961        0.0082        -0.074      14

VASP's OSZICAR for SnSO5, on the final 5×5×4 k-mesh:
       N       E                     dE             d eps       ncg     rms          rms(c)
DAV:   1    -0.143756227871E+03   -0.14376E+03   -0.29435E+00  8328   0.278E+01    0.228E+00
DAV:   2    -0.143762695041E+03   -0.64672E-02   -0.33872E-01  8624   0.783E+00    0.207E+00
DAV:   3    -0.143763855721E+03   -0.11607E-02   -0.33196E-02  8640   0.170E+00    0.111E+00
DAV:   4    -0.143764400638E+03   -0.54492E-03   -0.50528E-03  9136   0.159E+00    0.307E-01
DAV:   5    -0.143764266382E+03    0.13426E-03   -0.15809E-03  8904   0.758E-01    0.714E-02
DAV:   6    -0.143764290717E+03   -0.24336E-04   -0.39374E-04  8024   0.141E-01    0.620E-02
DAV:   7    -0.143764290853E+03   -0.13591E-06   -0.61375E-05  7992   0.116E-01    0.257E-02
DAV:   8    -0.143764284019E+03    0.68339E-05   -0.14432E-05  5208   0.752E-02    0.416E-03
DAV:   9    -0.143764284776E+03   -0.75718E-06   -0.58437E-06  4704   0.340E-02
   1 F= -.14376428E+03 E0= -.14376428E+03  d E =-.457443E-18

SnS2O6, as DFT relaxed it:
P21/c; a 4.647, b 8.250, c 6.831, α 90.0, β 109.8, γ 90.0
Sn 2b 0.500 0.000 0.000
S 4e 0.136 0.649 0.808
O 4e 0.379 0.548 0.758
O 4e 0.757 0.175 0.193
O 4e 0.139 0.344 0.400
Sn has 6 O at 2.04–2.06 Å; S has 3 O at 1.53–1.56 Å.

The relaxation of SnS2O6 on the coarser k-mesh, printed by the script:
step   energy/eV  volume/Å³  force/(eV/Å)  pressure/GPa  cycles
   1  -173.86857    259.662        0.2645        -1.147       8
   2  -173.90186    254.475        0.2571        -0.481      10
   3  -173.93694    251.596        0.1992        -0.289      12
   4  -173.94959    248.921        0.0614         0.025      12
   5  -173.95315    249.569        0.0606        -0.177      11
   6  -173.95471    249.955        0.0455        -0.036      10
   7  -173.95732    248.958        0.0339        -0.217      10
   8  -173.95993    247.381        0.0505        -0.267      11
   9  -173.96109    245.988        0.0467         -0.27      10
  10  -173.96093    246.344        0.0387         0.153      11
  11  -173.96161    246.401        0.0056        -0.048      11

VASP's OSZICAR for SnS2O6, on the final 5×4×3 k-mesh:
       N       E                     dE             d eps       ncg     rms          rms(c)
DAV:   1    -0.173962668268E+03   -0.17396E+03   -0.44073E+00  6936   0.286E+01    0.282E+00
DAV:   2    -0.173963488560E+03   -0.82029E-03   -0.38798E-01  7240   0.634E+00    0.220E+00
DAV:   3    -0.173961678669E+03    0.18099E-02   -0.24335E-02  7544   0.172E+00    0.856E-01
DAV:   4    -0.173961491462E+03    0.18721E-03   -0.36516E-03  7448   0.158E+00    0.180E-01
DAV:   5    -0.173961633845E+03   -0.14238E-03   -0.10030E-03  7536   0.301E-01    0.676E-02
DAV:   6    -0.173961644370E+03   -0.10525E-04   -0.85733E-05  6536   0.751E-02    0.463E-02
DAV:   7    -0.173961652974E+03   -0.86039E-05   -0.13030E-05  3960   0.474E-02    0.783E-03
DAV:   8    -0.173961652406E+03    0.56765E-06   -0.22669E-06  3328   0.382E-02
   1 F= -.17396165E+03 E0= -.17396165E+03  d E =-.837152E-25

TiSn9O20, as DFT relaxed it:
C2/m; a 14.367, b 6.688, c 7.408, α 90.0, β 92.4, γ 90.0
Ti 2a 0.000 0.000 0.000
Sn 2c 0.000 0.000 0.500
Sn 4i 0.198 0.000 0.199
Sn 4i 0.399 0.000 0.401
Sn 4i 0.099 0.500 0.098
Sn 4i 0.199 0.000 0.702
O 4g 0.000 0.298 0.000
O 8j 0.399 0.695 0.405
O 4i 0.338 0.000 0.145
O 4i 0.056 0.000 0.247
O 4i 0.367 0.500 0.057
O 4i 0.260 0.000 0.456
O 4i 0.462 0.000 0.657
O 8j 0.200 0.306 0.197
Ti has 6 O at 1.97–2.00 Å; Sn has 6 O at 2.04–2.08 Å.

The relaxation of TiSn9O20 on the coarser k-mesh, printed by the script:
step   energy/eV  volume/Å³  force/(eV/Å)  pressure/GPa  cycles
   1  -411.27533    358.072        0.0835        -1.285      10
   2  -411.28817     355.57        0.0074         0.041      12

VASP's OSZICAR for TiSn9O20, on the final 4×3×3 k-mesh:
       N       E                     dE             d eps       ncg     rms          rms(c)
DAV:   1    -0.411401993888E+03   -0.41140E+03   -0.10342E+01 12240   0.288E+01    0.505E+00
DAV:   2    -0.411305202009E+03    0.96792E-01   -0.81793E-01 12440   0.147E+01    0.376E+00
DAV:   3    -0.411314492156E+03   -0.92901E-02   -0.18634E-01 12032   0.564E+00    0.175E+00
DAV:   4    -0.411317219618E+03   -0.27275E-02   -0.30504E-02 12440   0.270E+00    0.433E-01
DAV:   5    -0.411317223732E+03   -0.41136E-05   -0.61349E-03 12464   0.129E+00    0.181E-01
DAV:   6    -0.411317557850E+03   -0.33412E-03   -0.19159E-03 12456   0.507E-01    0.659E-02
DAV:   7    -0.411317578548E+03   -0.20698E-04   -0.32710E-04 11792   0.334E-01    0.543E-02
DAV:   8    -0.411317584169E+03   -0.56213E-05   -0.55467E-05  7544   0.117E-01
   1 F= -.41131758E+03 E0= -.41131758E+03  d E =-.717936E-26

SO2, as DFT relaxed it:
Aea2; a 5.858, b 5.778, c 6.016, α 90.0, β 90.0, γ 90.0
S 4a 0.500 0.000 0.494
O 8b 0.355 0.153 0.621
S has 2 O at 1.44 Å.

The relaxation of SO2 on the coarser k-mesh, printed by the script:
step  energy/eV  volume/Å³  force/(eV/Å)  pressure/GPa  cycles
   1  -45.05468    121.763        0.2016        -1.634       7
   2  -45.07119    119.343        0.1865        -1.562       9
   3  -45.12655     110.16        0.1085        -1.041      11
   4  -45.14977    100.855        0.0907         0.228      11
   5  -45.14622    101.606        0.2819        -0.857      10
   6  -45.15042    101.791        0.0139        -0.027       9

VASP's OSZICAR for SO2, on the final 6×6×4 k-mesh:
       N       E                     dE             d eps       ncg     rms          rms(c)
DAV:   1    -0.451580720373E+02   -0.45158E+02   -0.12078E+00  3152   0.173E+01    0.136E+00
DAV:   2    -0.451507846847E+02    0.72874E-02   -0.44831E-02  3744   0.176E+00    0.823E-01
DAV:   3    -0.451498537587E+02    0.93093E-03   -0.75559E-03  3448   0.618E-01    0.245E-01
DAV:   4    -0.451500225393E+02   -0.16878E-03   -0.83559E-04  4192   0.302E-01    0.644E-02
DAV:   5    -0.451500069788E+02    0.15561E-04   -0.11784E-04  3416   0.871E-02    0.209E-02
DAV:   6    -0.451500122945E+02   -0.53158E-05   -0.23895E-05  4320   0.567E-02    0.458E-03
DAV:   7    -0.451500125517E+02   -0.25718E-06   -0.60683E-07  2168   0.852E-03
   1 F= -.45150013E+02 E0= -.45150013E+02  d E =-.353541E-29

TiSnS4O15, as DFT relaxed it:
R3; a 4.823, b 4.823, c 40.574, α 90.0, β 90.0, γ 120.0
Ti 3a 0.333 0.667 0.392
Sn 3a 0.333 0.667 0.557
S 3a 0.000 0.000 0.602
S 3a 0.000 0.000 0.434
S 3a 0.667 0.333 0.350
S 3a 0.667 0.333 0.513
O 9b 0.405 0.026 0.364
O 9b 0.968 0.609 0.527
O 9b 0.283 0.984 0.586
O 3a 0.000 0.000 0.468
O 3a 0.667 0.333 0.478
O 3a 0.333 0.667 0.649
O 9b 0.260 0.307 0.419
Ti has 6 O at 1.92–1.96 Å; Sn has 6 O at 2.04–2.06 Å; S has 3 or 4 O at 1.40–1.54 Å.

The relaxation of TiSnS4O15 on the coarser k-mesh, printed by the script:
step   energy/eV  volume/Å³  force/(eV/Å)  pressure/GPa  cycles
   1  -192.34623    272.532         0.419         2.359      12
   2  -192.33859    278.018        0.3972         1.857      11
   3  -192.38405    272.462        0.0362        -0.041      11

VASP's OSZICAR for TiSnS4O15, on the final 6×6×2 k-mesh:
       N       E                     dE             d eps       ncg     rms          rms(c)
DAV:   1    -0.193423995983E+03   -0.19342E+03   -0.44194E+00 10072   0.399E+01    0.566E+00
DAV:   2    -0.192425812391E+03    0.99818E+00   -0.17247E+00  9720   0.202E+01    0.231E+00
DAV:   3    -0.192396119274E+03    0.29693E-01   -0.24193E-01  9400   0.693E+00    0.155E+00
DAV:   4    -0.192389928296E+03    0.61910E-02   -0.56716E-02  9936   0.340E+00    0.682E-01
DAV:   5    -0.192389261493E+03    0.66680E-03   -0.16715E-02  9600   0.175E+00    0.311E-01
DAV:   6    -0.192388728266E+03    0.53323E-03   -0.44465E-03  9840   0.104E+00    0.157E-01
DAV:   7    -0.192388251209E+03    0.47706E-03   -0.12593E-03  9360   0.693E-01    0.742E-02
DAV:   8    -0.192388124367E+03    0.12684E-03   -0.25782E-04 10096   0.249E-01    0.146E-02
DAV:   9    -0.192388113772E+03    0.10594E-04   -0.86811E-05  9424   0.789E-02    0.133E-02
DAV:  10    -0.192388104713E+03    0.90592E-05   -0.34037E-06  4504   0.617E-02    0.459E-03
DAV:  11    -0.192388102671E+03    0.20417E-05   -0.89532E-06  4472   0.433E-02
   1 F= -.19238810E+03 E0= -.19238810E+03  d E =-.172978E-11

TiSnS3O12, as DFT relaxed it:
P1; a 5.168, b 5.315, c 7.586, α 92.1, β 93.0, γ 94.7
Ti 0.363 0.279 0.903
Sn 0.629 0.514 0.324
S 0.874 0.597 0.729
S 0.477 0.008 0.529
S 0.870 0.038 0.108
O 0.389 0.765 0.424
O 0.852 0.813 0.215
O 0.065 0.422 0.810
O 0.751 0.030 0.568
O 0.110 0.024 0.014
O 0.426 0.466 0.096
O 0.604 0.466 0.761
O 0.641 0.038 0.983
O 0.395 0.215 0.412
O 0.895 0.272 0.222
O 0.319 0.009 0.685
O 0.897 0.543 0.529
Ti has 6 O at 1.74–2.14 Å; Sn has 6 O at 1.98–2.11 Å; S has 3 or 4 O at 1.43–1.54 Å.

The relaxation of TiSnS3O12 on the coarser k-mesh, printed by the script:
step   energy/eV  volume/Å³  force/(eV/Å)  pressure/GPa  cycles
   1  -161.94593    205.083        0.3802         2.255      10
   2  -161.94472    209.209        0.3667         0.813      12
   3  -161.97291    206.703         0.048         0.081      12
   4   -161.9731    207.175        0.0183        -0.032      11

VASP's OSZICAR for TiSnS3O12, on the final 5×5×3 k-mesh:
       N       E                     dE             d eps       ncg     rms          rms(c)
DAV:   1    -0.162052554412E+03   -0.16205E+03   -0.36630E+00 11336   0.288E+01    0.303E+00
DAV:   2    -0.162011896171E+03    0.40658E-01   -0.53299E-01 11632   0.118E+01    0.213E+00
DAV:   3    -0.161974434555E+03    0.37462E-01   -0.67636E-02 11424   0.467E+00    0.136E+00
DAV:   4    -0.161974633518E+03   -0.19896E-03   -0.23914E-02 11624   0.284E+00    0.354E-01
DAV:   5    -0.161974309440E+03    0.32408E-03   -0.41485E-03 11200   0.875E-01    0.167E-01
DAV:   6    -0.161974306888E+03    0.25519E-05   -0.53052E-04 11864   0.234E-01    0.741E-02
DAV:   7    -0.161974303050E+03    0.38381E-05   -0.84040E-05 11192   0.132E-01    0.363E-02
DAV:   8    -0.161974304049E+03   -0.99916E-06   -0.84872E-06  6496   0.429E-02
   1 F= -.16197430E+03 E0= -.16197430E+03  d E =-.362315E-11

TiSn2S4O16, as DFT relaxed it:
P1; a 4.793, b 8.700, c 8.954, α 117.2, β 103.5, γ 92.5
Ti 0.021 0.465 0.512
Sn 0.803 0.790 0.228
Sn 0.288 0.079 0.788
S 0.492 0.206 0.500
S 0.547 0.721 0.525
S 0.922 0.347 0.088
S 0.152 0.751 0.929
O 0.658 0.321 0.452
O 0.397 0.611 0.582
O 0.660 0.215 0.661
O 0.362 0.714 0.368
O 0.398 0.035 0.349
O 0.648 0.896 0.674
O 0.020 0.374 0.273
O 0.028 0.588 0.755
O 0.800 0.497 0.087
O 0.367 0.698 0.035
O 0.697 0.187 0.993
O 0.281 0.891 0.907
O 0.224 0.287 0.534
O 0.812 0.645 0.481
O 0.174 0.318 0.021
O 0.906 0.800 0.003
Ti has 6 O at 1.91–1.98 Å; Sn has 3 or 4 O at 2.16–2.48 Å; S has 4 O at 1.44–1.52 Å.

The relaxation of TiSn2S4O16 on the coarser k-mesh, printed by the script:
step   energy/eV  volume/Å³  force/(eV/Å)  pressure/GPa  cycles
   1  -226.09978    318.215        0.3465         1.537      12
   2    -226.091    311.889        0.3159         2.015      13
   3   -226.1226    318.339        0.0625        -0.217      14
   4  -226.12334    318.029        0.0238        -0.069      11

VASP's OSZICAR for TiSn2S4O16, on the final 5×3×3 k-mesh:
       N       E                     dE             d eps       ncg     rms          rms(c)
DAV:   1    -0.226923583305E+03   -0.22692E+03   -0.46808E+00  9584   0.371E+01    0.489E+00
DAV:   2    -0.226137584389E+03    0.78600E+00   -0.13696E+00  9552   0.188E+01    0.206E+00
DAV:   3    -0.226120322970E+03    0.17261E-01   -0.20742E-01  9840   0.756E+00    0.137E+00
DAV:   4    -0.226124998701E+03   -0.46757E-02   -0.79690E-02  9800   0.494E+00    0.514E-01
DAV:   5    -0.226125037928E+03   -0.39227E-04   -0.24347E-02  9632   0.248E+00    0.404E-01
DAV:   6    -0.226124330101E+03    0.70783E-03   -0.61445E-03  9672   0.841E-01    0.135E-01
DAV:   7    -0.226124403699E+03   -0.73599E-04   -0.12945E-03  9536   0.582E-01    0.117E-01
DAV:   8    -0.226124246198E+03    0.15750E-03   -0.66142E-04  9832   0.425E-01    0.630E-02
DAV:   9    -0.226124186755E+03    0.59443E-04   -0.14612E-04  9064   0.179E-01    0.298E-02
DAV:  10    -0.226124152942E+03    0.33813E-04   -0.10634E-04  9232   0.114E-01    0.123E-02
DAV:  11    -0.226124145023E+03    0.79190E-05   -0.72004E-06  4656   0.475E-02    0.457E-03
DAV:  12    -0.226124144981E+03    0.41515E-07   -0.27429E-06  4416   0.368E-02
   1 F= -.22612414E+03 E0= -.22612414E+03  d E =-.103077E-41

TiSnS2O9, as DFT relaxed it:
P1; a 4.677, b 5.203, c 7.759, α 108.7, β 99.2, γ 101.2
Ti 0.520 0.388 0.605
Sn 0.085 0.549 0.054
S 0.867 0.155 0.274
S 0.110 0.862 0.693
O 0.816 0.858 0.162
O 0.243 0.013 0.582
O 0.742 0.304 0.160
O 0.112 0.043 0.879
O 0.714 0.161 0.429
O 0.276 0.651 0.713
O 0.190 0.299 0.352
O 0.797 0.710 0.581
O 0.725 0.416 0.814
Ti has 6 O at 1.69–2.16 Å; Sn has 3 O at 2.12–2.27 Å; S has 4 O at 1.44–1.50 Å.

The relaxation of TiSnS2O9 on the coarser k-mesh, printed by the script:
step   energy/eV  volume/Å³  force/(eV/Å)  pressure/GPa  cycles
   1  -131.44162    169.269        0.3941          1.27      11
   2  -131.43951    172.675        0.3877         0.298      12
   3  -131.45669    170.406        0.0554          0.03      12
   4  -131.45698    170.421        0.0155        -0.048      12

VASP's OSZICAR for TiSnS2O9, on the final 5×5×3 k-mesh:
       N       E                     dE             d eps       ncg     rms          rms(c)
DAV:   1    -0.131531695000E+03   -0.13153E+03   -0.25114E+00  8840   0.256E+01    0.237E+00
DAV:   2    -0.131484907364E+03    0.46788E-01   -0.50135E-01  9296   0.147E+01    0.185E+00
DAV:   3    -0.131453440350E+03    0.31467E-01   -0.10981E-01  8880   0.531E+00    0.101E+00
DAV:   4    -0.131456228756E+03   -0.27884E-02   -0.22593E-02  8496   0.167E+00    0.343E-01
DAV:   5    -0.131456951030E+03   -0.72227E-03   -0.38952E-03  8528   0.662E-01    0.908E-02
DAV:   6    -0.131457013916E+03   -0.62886E-04   -0.60668E-04  8776   0.349E-01    0.501E-02
DAV:   7    -0.131456996251E+03    0.17665E-04   -0.19367E-04  7720   0.178E-01    0.176E-02
DAV:   8    -0.131456984194E+03    0.12058E-04   -0.56720E-05  6816   0.544E-02    0.719E-03
DAV:   9    -0.131456969765E+03    0.14428E-04   -0.94048E-06  5000   0.422E-02    0.233E-03
DAV:  10    -0.131456969742E+03    0.23460E-07   -0.16763E-06  4072   0.253E-02
   1 F= -.13145697E+03 E0= -.13145697E+03  d E =-.581964E-25
